# Band alignment by G₀W₀ for S3: Sr5Ge2Cl2

Its self-consistent runs, the preliminary ones and those for corrections included. Energies and band edges depend on the cutoff and k-points, and different programs and functionals share no zero. A gap that is reported also takes in k-points off these meshes
| Program | Functional | Cutoff (eV) | Cell | Å³/atom | k-points | Energy (eV) | Band edges on its mesh (eV) | Pressure (GPa) | Largest force (eV/Å) |
| --- | --- | --- | --- | --- | --- | --- | --- | --- | --- |
| Our DFT code | r2scan+rvv10 | 500 | Sr20Ge8Cl8 | 30.954 | 5 | −114198.80435 | 7.7660 8.1659 | −0.009 | 0.0600 |
| Our DFT code | r2scan+rvv10 | 500 | Sr20Ge8Cl8 | 30.954 | 17 | −114198.85304 | 7.7634 8.1658 | −0.008 | 0.0616 |
| Our DFT code | r2scan+rvv10 | 500 | Sr20Ge8Cl8 | 30.954 | 10 | −114198.85203 | 7.7635 8.1658 |  |  |
| Our DFT code | r2scan+rvv10 | 500 | Sr20Cl8Ge8 | 60.336 | 4 | −114193.48823 | 2.9177 3.0438 | 0.002 | 0.1826 |
| Our DFT code | r2scan+rvv10 | 500 | Sr20Cl8Ge8 | 60.336 | 9 | −114193.49976 | 2.9514 3.0555 | 0.001 | 0.1842 |
| Our DFT code | r2scan+rvv10 | 500 | Sr20Ge8Cl8 | 30.954 | 21 | −114198.84830 | 7.7636 8.1659 | −0.007 | 0.0603 |
| Our DFT code | r2scan+rvv10 | 500 | Cl16Sr40Ge16 | 44.294 | 10 | −228392.17506 | 4.7867 4.8712 | −0.276 | 0.9282 |
| Our DFT code | r2scan+rvv10 | 500 | Cl16Sr40Ge16 | 44.294 | 26 | −228392.19252 | 4.7822 4.8699 | −0.274 | 0.9274 |
| Our DFT code | r2scan+rvv10 | 500 | Sr20Ge8Cl8 | 30.954 | 72 | −114198.85524 | 7.7631 8.1658 | −0.007 | 0.0624 |
| Our DFT code | r2scan+rvv10 | 500 | Cl8Sr20Ge8 | 57.634 | 5 | −114193.94899 | 3.1193 3.3473 | −0.185 | 0.1510 |
| Our DFT code | r2scan+rvv10 | 500 | Cl8Sr20Ge8 | 57.634 | 10 | −114193.98418 | 3.1161 3.3456 | −0.185 | 0.1522 |
| Our DFT code | r2scan+rvv10 | 500 | Sr40Cl16Ge16 | 45.645 | 4 | −228392.33610 | 4.5960 4.6862 | −0.016 | 0.1127 |
| Our DFT code | r2scan+rvv10 | 500 | Sr40Cl16Ge16 | 45.645 | 9 | −228392.38991 | 4.5930 4.6857 | −0.017 | 0.1141 |
| Our DFT code | r2scan+rvv10 | 500 | Sr40Cl16Ge16 | 45.645 | 20 | −228392.37761 | 4.6020 4.6878 | −0.016 | 0.1131 |
| Our DFT code | r2scan+rvv10 | 500 | Sr20Ge8Cl8 | 30.954 | 9 | −114198.84587 | 7.7637 8.1658 | −0.008 | 0.0604 |
